# A search for the first reaction for F1-1: Ga2Ir3Pb3O12

Its self-consistent runs, the preliminary ones and those for corrections included. Energies and band edges depend on the cutoff and k-points, and different programs and functionals share no zero
| Program | Functional | Cutoff (eV) | Cell | Å³/atom | k-points | Energy (eV) | Pressure (GPa) | Largest force (eV/Å) |
| --- | --- | --- | --- | --- | --- | --- | --- | --- |
| VASP | r2scan+rvv10 (spin) | 500 | Ga4O6 | 10.505 | 20 | −99.73095 |  | 0.1002 |
| VASP | r2scan+rvv10 | 600 | Ga4O6 | 10.472 | 13 | −99.74657 | 0.013 | 0.0109 |
| VASP | r2scan+rvv10 | 600 | Ga4O6 | 10.472 | 58 | −99.75135 | 0.030 | 0.0109 |
| VASP | r2scan+rvv10 (spin) | 500 | Pb2O2 | 21.230 | 15 | −127.69111 |  | 0.1246 |
| VASP | r2scan+rvv10 | 600 | Pb2O2 | 19.862 | 9 | −127.71699 | 0.053 | 0.0000 |
| VASP | r2scan+rvv10 | 600 | Pb2O2 | 19.862 | 39 | −127.71954 | 0.024 | 0.0107 |
| VASP | r2scan+rvv10 (spin) | 500 | Ir4O13Pb4 | 12.947 | 3 | −532.26070 |  | 0.1254 |
| VASP | r2scan+rvv10 | 600 | Ir4O13Pb4 | 12.829 | 4 | −532.34025 | 0.008 | 0.0114 |
| VASP | r2scan+rvv10 (spin) | 500 | Ir4O13Pb4 | 12.829 | 8 | −532.23381 |  | 0.2208 |
| VASP | r2scan+rvv10 | 500 | Ir4O13Pb4 | 12.829 | 8 | −532.23381 |  | 0.2186 |
| VASP | r2scan+rvv10 (spin) | 500 | Ir4O13Pb4 | 12.829 | 13 | −532.23249 |  | 0.2199 |
| VASP | r2scan+rvv10 | 600 | Ir4O13Pb4 | 12.829 | 16 | −532.28317 | −0.235 | 0.1901 |
| VASP | r2scan+rvv10 | 600 | Ir4O13Pb4 | 12.757 | 16 | −532.30745 | −0.040 | 0.0083 |
| VASP | r2scan+rvv10 | 600 | O1H2 | 650.000 | 1 | −15.06425 | −0.002 | 0.0013 |
| VASP | r2scan+rvv10 | 600 | O1H2 | 650.000 | 1 | −15.06427 | −0.002 | 0.0012 |
| VASP | r2scan+rvv10 (spin) | 500 | H24O12 | 7.553 | 6 | −189.25167 |  | 0.1471 |
| VASP | r2scan+rvv10 | 600 | H24O12 | 7.623 | 6 | −189.36414 | 0.038 | 0.0126 |
| VASP | r2scan+rvv10 | 600 | H24O12 | 7.623 | 16 | −189.36403 | −0.232 | 0.0126 |
| VASP | r2scan+rvv10 (spin) | 500 | H24O12 | 7.799 | 6 | −189.14530 |  | 0.1302 |
| VASP | r2scan+rvv10 | 600 | H24O12 | 7.701 | 6 | −189.29031 | 0.011 | 0.0062 |
| VASP | r2scan+rvv10 | 600 | H24O12 | 7.701 | 18 | −189.29003 | −0.193 | 0.0065 |
| VASP | r2scan+rvv10 (spin) | 500 | H8O4 | 6.227 | 12 | −63.04217 |  | 0.1829 |
| VASP | r2scan+rvv10 | 600 | H8O4 | 6.064 | 12 | −63.09340 | 0.126 | 0.0226 |
| VASP | r2scan+rvv10 | 600 | H8O4 | 6.064 | 40 | −63.09294 | −0.169 | 0.0225 |
| VASP | r2scan+rvv10 (spin) | 500 | Ga4H4O8 | 8.202 | 15 | −131.90473 |  | 0.1099 |
| VASP | r2scan+rvv10 | 600 | Ga4H4O8 | 8.141 | 10 | −131.93431 | 0.010 | 0.0165 |
| VASP | r2scan+rvv10 | 600 | Ga4H4O8 | 8.141 | 42 | −131.93769 | 0.043 | 0.0178 |
| VASP | r2scan+rvv10 (spin) | 500 | Ir4Pb4O14 | 12.427 | 3 | −538.73867 |  | 0.0509 |
| VASP | r2scan+rvv10 | 600 | Ir4Pb4O14 | 12.234 | 3 | −538.78381 | −0.120 | 0.0265 |
| VASP | r2scan+rvv10 | 600 | Ir4Pb4O14 | 12.234 | 8 | −538.82442 | −0.092 | 0.0036 |
| VASP | r2scan+rvv10 | 600 | Ir4Pb4O14 | 12.234 | 8 | −538.82444 | −0.107 | 0.0037 |
